# The filling of voids for F1-1: Hf8GaMo4

Its self-consistent runs, the preliminary ones and those for corrections included. Energies and band edges depend on the cutoff and k-points, and different programs and functionals share no zero
| Program | Functional | Cutoff (eV) | Cell | Å³/atom | k-points | Energy (eV) | Pressure (GPa) | Largest force (eV/Å) |
| --- | --- | --- | --- | --- | --- | --- | --- | --- |
| VASP | r2scan+rvv10 (spin) | 500 | Hf16Mo8Ga2 | 19.594 | 7 | −998.52460 |  | 0.0815 |
| VASP | r2scan+rvv10 | 600 | Hf16Mo8Ga2 | 19.581 | 7 | −998.68158 | 0.005 | 0.0176 |
| VASP | r2scan+rvv10 (spin) | 500 | Hf16Mo8Ga2O4 | 17.037 | 7 | −1045.81863 |  | 0.3886 |
| VASP | r2scan+rvv10 | 600 | Hf16Mo8Ga2O4 | 17.028 | 7 | −1046.01876 | 0.017 | 0.0127 |
| VASP | r2scan+rvv10 (spin) | 500 | Hf16Mo8Ga2O4 | 17.478 | 7 | −1045.02989 |  | 0.3361 |
| VASP | r2scan+rvv10 | 600 | Hf16Mo8Ga2O4 | 17.472 | 7 | −1045.24325 | −0.021 | 0.0202 |
| VASP | r2scan+rvv10 (spin) | 500 | Hf16Mo8Ga2O4 | 17.028 | 7 | −1045.88665 |  | 0.0141 |
| VASP | r2scan+rvv10 | 600 | Hf16Mo8Ga2O4 | 17.035 | 12 | −1046.00417 | 0.011 | 0.0042 |
| VASP | r2scan+rvv10 (spin) | 500 | Hf16Mo8Ga2O4 | 17.035 | 18 | −1045.87779 |  | 0.0491 |
| VASP | r2scan+rvv10 | 500 | Hf16Mo8Ga2O4 | 17.035 | 18 | −1045.87781 |  | 0.0535 |
| VASP | r2scan+rvv10 | 600 | Hf16Mo8Ga2O4 | 17.035 | 24 | −1046.00897 | 0.000 | 0.0403 |
| VASP | r2scan+rvv10 (spin) | 500 | Hf10Ga6 | 19.556 | 9 | −549.32687 |  | 0.1067 |
| VASP | r2scan+rvv10 | 600 | Hf10Ga6 | 19.249 | 9 | −549.41997 | −0.039 | 0.0003 |
| VASP | r2scan+rvv10 (spin) | 500 | Hf10Ga6 | 19.249 | 16 | −549.38385 |  | 0.0205 |
| VASP | r2scan+rvv10 | 500 | Hf10Ga6 | 19.249 | 16 | −549.34478 |  | 0.0162 |
| VASP | r2scan+rvv10 (spin) | 600 | Hf10Ga6 | 19.249 | 20 | −549.42708 | −0.032 | 0.0129 |
| VASP | r2scan+rvv10 (spin) | 500 | Hf2Mo4 | 17.834 | 8 | −202.64188 |  | 0.0000 |
| VASP | r2scan+rvv10 | 600 | Hf2Mo4 | 17.786 | 8 | −202.68257 | 0.049 | 0.0000 |
| VASP | r2scan+rvv10 (spin) | 500 | Hf2Mo4 | 17.786 | 16 | −202.53816 |  | 0.0000 |
| VASP | r2scan+rvv10 | 500 | Hf2Mo4 | 17.786 | 16 | −202.53817 |  | 0.0000 |
| VASP | r2scan+rvv10 | 600 | Hf2Mo4 | 17.786 | 22 | −202.56406 | −0.095 | 0.0000 |
| VASP | r2scan+rvv10 (spin) | 500 | Hf4O8 | 11.570 | 15 | −282.87516 |  | 0.0499 |
| VASP | r2scan+rvv10 | 600 | Hf4O8 | 11.399 | 10 | −282.89441 | −0.148 | 0.0293 |
| VASP | r2scan+rvv10 | 600 | Hf4O8 | 11.399 | 50 | −282.89560 | −0.150 | 0.0297 |
| VASP | r2scan+rvv10 (spin) | 500 | Hf18O6 | 17.145 | 4 | −925.68255 |  | 0.6340 |
| VASP | r2scan+rvv10 | 600 | Hf18O6 | 16.924 | 8 | −926.07327 | −0.032 | 0.0126 |
| VASP | r2scan+rvv10 (spin) | 500 | Hf18O6 | 16.924 | 12 | −926.01001 |  | 0.0419 |
| VASP | r2scan+rvv10 | 500 | Hf18O6 | 16.924 | 12 | −926.01000 |  | 0.0448 |
| VASP | r2scan+rvv10 | 600 | Hf18O6 | 16.924 | 20 | −926.07296 | −0.054 | 0.0387 |
| VASP | r2scan+rvv10 (spin) | 500 | Hf4Ga2 | 19.522 | 9 | −214.81770 |  | 0.1199 |
| VASP | r2scan+rvv10 | 600 | Hf4Ga2 | 19.366 | 13 | −214.86836 | −0.094 | 0.0016 |
| VASP | r2scan+rvv10 (spin) | 500 | Hf4Ga2 | 19.366 | 27 | −214.85983 |  | 0.0186 |
| VASP | r2scan+rvv10 | 500 | Hf4Ga2 | 19.366 | 27 | −214.85984 |  | 0.0176 |
| VASP | r2scan+rvv10 | 600 | Hf4Ga2 | 19.366 | 46 | −214.87081 | −0.157 | 0.0031 |
| VASP | r2scan+rvv10 (spin) | 500 | Hf10O4 | 16.263 | 12 | −522.03205 |  | 0.3613 |
| VASP | r2scan+rvv10 | 600 | Hf10O4 | 16.134 | 16 | −522.03771 | 0.019 | 0.0090 |
| VASP | r2scan+rvv10 (spin) | 500 | Hf10O4 | 16.134 | 37 | −522.04214 |  | 0.0352 |
| VASP | r2scan+rvv10 | 500 | Hf10O4 | 16.134 | 37 | −522.04215 |  | 0.0354 |
| VASP | r2scan+rvv10 | 600 | Hf10O4 | 16.134 | 70 | −522.07680 | 0.040 | 0.0386 |
| VASP | r2scan+rvv10 (spin) | 500 | Hf6O2 | 17.069 | 10 | −308.69008 |  | 0.1205 |
| VASP | r2scan+rvv10 | 600 | Hf6O2 | 16.898 | 13 | −308.71883 | 0.183 | 0.0255 |
| VASP | r2scan+rvv10 (spin) | 500 | Hf6O2 | 16.898 | 32 | −308.70637 |  | 0.0333 |
| VASP | r2scan+rvv10 | 500 | Hf6O2 | 16.898 | 32 | −308.70638 |  | 0.0341 |
| VASP | r2scan+rvv10 | 600 | Hf6O2 | 16.898 | 44 | −308.72703 | 0.341 | 0.0254 |
| VASP | r2scan+rvv10 | 600 | Hf16Mo8Ga2O4 | 17.035 | 24 | −1046.00900 | 0.018 | 0.0442 |
